# A search for the first reaction for S192: CaSm5Po4P3

Its self-consistent runs, the preliminary ones and those for corrections included. Energies and band edges depend on the program, functional, cutoff and k-points. VASP's pressures are less well converged than its energies
| Program | Functional | Cutoff (eV) | Cell | Å³/atom | k-points | Energy (eV) | Pressure (GPa) | Largest force (eV/Å) |
| --- | --- | --- | --- | --- | --- | --- | --- | --- |
| VASP | r2scan+rvv10 (spin) | 500 | Ca1Po1 | 34.998 | 8 | −73.74196 |  | 0.0000 |
| VASP | r2scan+rvv10 | 600 | Ca1Po1 | 34.303 | 8 | −73.75311 | 0.110 | 0.0000 |
| VASP | r2scan+rvv10 | 600 | Ca1Po1 | 34.303 | 20 | −73.77820 | −0.017 | 0.0000 |
| VASP | r2scan+rvv10 (spin, 4f in the core) | 500 | Sm4Po10 | 34.760 | 9 | −720.53713 |  | 0.3759 |
| VASP | r2scan+rvv10 (4f in the core) | 600 | Sm4Po10 | 33.515 | 9 | −720.71475 | 0.008 | 0.0084 |
| VASP | r2scan+rvv10 (4f in the core) | 600 | Sm4Po10 | 33.515 | 36 | −720.82218 | −0.042 | 0.1371 |
| VASP | r2scan+rvv10 (spin, 4f in the core) | 500 | Ca1Sm2Po4 | 37.596 | 10 | −315.79122 |  | 0.3014 |
| VASP | r2scan+rvv10 (4f in the core) | 600 | Ca1Sm2Po4 | 37.821 | 10 | −315.84702 | −0.001 | 0.0035 |
| VASP | r2scan+rvv10 (4f in the core) | 600 | Ca1Sm2Po4 | 37.821 | 36 | −315.99578 | −0.251 | 0.0109 |
| VASP | r2scan+rvv10 (4f in the core) | 600 | Ca1Sm2Po4 | 37.821 | 28 | −315.99528 | −0.251 | 0.0107 |
| VASP | r2scan+rvv10 (spin, 4f in the core) | 500 | P6Po2Sm8 | 26.478 | 5 | −435.04980 |  | 0.3119 |
| VASP | r2scan+rvv10 (4f in the core) | 600 | P6Po2Sm8 | 26.295 | 5 | −435.10162 | 0.016 | 0.0079 |
| VASP | r2scan+rvv10 (spin, 4f in the core) | 500 | P6Po2Sm8 | 26.295 | 20 | −435.24084 |  | 0.0842 |
| VASP | r2scan+rvv10 (4f in the core) | 500 | P6Po2Sm8 | 26.295 | 20 | −435.24084 |  | 0.0824 |
| VASP | r2scan+rvv10 (4f in the core) | 600 | P6Po2Sm8 | 26.295 | 28 | −435.24898 | −0.010 | 0.0672 |
| VASP | r2scan+rvv10 (spin, 4f in the core) | 500 | Ca2Sm3Po6 | 37.054 | 8 | −480.70213 |  | 0.0879 |
| VASP | r2scan+rvv10 (4f in the core) | 600 | Ca2Sm3Po6 | 35.686 | 10 | −480.88754 | −0.004 | 0.0162 |
| VASP | r2scan+rvv10 (4f in the core) | 600 | Ca2Sm3Po6 | 35.686 | 39 | −480.85935 | 0.030 | 0.0168 |
| VASP | r2scan+rvv10 (spin, 4f in the core) | 500 | Sm8P8Po8 | 26.945 | 6 | −805.06846 |  | 0.6724 |
| VASP | r2scan+rvv10 (4f in the core) | 600 | Sm8P8Po8 | 26.917 | 6 | −805.39613 | 0.016 | 0.0296 |
| VASP | r2scan+rvv10 (4f in the core) | 600 | Sm8P8Po8 | 26.917 | 22 | −805.42006 | 0.009 | 0.0400 |
| VASP | r2scan+rvv10 (spin, 4f in the core) | 500 | Sm8P8Po8 | 26.917 | 16 | −805.37754 |  | 0.0393 |
| VASP | r2scan+rvv10 (4f in the core) | 500 | Sm8P8Po8 | 26.917 | 16 | −805.37754 |  | 0.0398 |
| VASP | r2scan+rvv10 (4f in the core) | 600 | Sm8P8Po8 | 26.917 | 27 | −805.41850 | 0.020 | 0.0361 |
| VASP | r2scan+rvv10 (spin, 4f in the core) | 500 | P2Sm3Po1 | 27.091 | 7 | −175.44936 |  | 0.5604 |
| VASP | r2scan+rvv10 (4f in the core) | 600 | P2Sm3Po1 | 26.915 | 10 | −175.48736 | −0.012 | 0.0027 |
| VASP | r2scan+rvv10 (spin, 4f in the core) | 500 | P2Sm3Po1 | 26.915 | 19 | −175.51288 |  | 0.1064 |
| VASP | r2scan+rvv10 (4f in the core) | 500 | P2Sm3Po1 | 26.915 | 19 | −175.51288 |  | 0.1045 |
| VASP | r2scan+rvv10 (4f in the core) | 600 | P2Sm3Po1 | 26.915 | 50 | −175.53329 | −0.048 | 0.0957 |
| VASP | r2scan+rvv10 (spin, 4f in the core) | 500 | Sm4Po8 | 32.878 | 8 | −602.37944 |  | 0.7345 |
| VASP | r2scan+rvv10 (4f in the core) | 600 | Sm4Po8 | 32.754 | 10 | −602.80532 | −0.027 | 0.0142 |
| VASP | r2scan+rvv10 (spin, 4f in the core) | 500 | Sm4Po8 | 32.754 | 20 | −602.57513 |  | 0.0454 |
| VASP | r2scan+rvv10 (4f in the core) | 500 | Sm4Po8 | 32.754 | 20 | −602.57513 |  | 0.0462 |
| VASP | r2scan+rvv10 (4f in the core) | 600 | Sm4Po8 | 32.754 | 28 | −602.59196 | 0.090 | 0.0674 |
| VASP | r2scan+rvv10 (spin, 4f in the core) | 500 | Sm2Po1P1 | 28.692 | 8 | −133.30987 |  | 0.5239 |
| VASP | r2scan+rvv10 (4f in the core) | 600 | Sm2Po1P1 | 28.274 | 10 | −133.35822 | 0.003 | 0.0029 |
| VASP | r2scan+rvv10 (spin, 4f in the core) | 500 | Sm2Po1P1 | 28.274 | 35 | −133.36045 |  | 0.0420 |
| VASP | r2scan+rvv10 (4f in the core) | 500 | Sm2Po1P1 | 28.274 | 35 | −133.36045 |  | 0.0420 |
| VASP | r2scan+rvv10 (4f in the core) | 600 | Sm2Po1P1 | 28.274 | 132 | −133.36176 | 0.023 | 0.0550 |
| VASP | r2scan+rvv10 (spin, 4f in the core) | 500 | Sm8Po12 | 34.213 | 6 | −969.17163 |  | 0.0949 |
| VASP | r2scan+rvv10 (4f in the core) | 600 | Sm8Po12 | 33.945 | 8 | −969.32687 | −0.016 | 0.0301 |
| VASP | r2scan+rvv10 (spin, 4f in the core) | 500 | Sm8Po12 | 33.945 | 15 | −969.31207 |  | 0.0536 |
| VASP | r2scan+rvv10 (4f in the core) | 500 | Sm8Po12 | 33.945 | 15 | −969.31207 |  | 0.0531 |
| VASP | r2scan+rvv10 (4f in the core) | 600 | Sm8Po12 | 33.945 | 24 | −969.37656 | 0.001 | 0.0523 |
| VASP | r2scan+rvv10 (spin, 4f in the core) | 500 | Ca2Sm4Po8 | 33.331 | 5 | −631.60295 |  | 0.0773 |
| VASP | r2scan+rvv10 (4f in the core) | 600 | Ca2Sm4Po8 | 32.711 | 4 | −631.59483 | −0.015 | 0.0074 |
| VASP | r2scan+rvv10 (4f in the core) | 600 | Ca2Sm4Po8 | 32.711 | 9 | −631.71239 | −0.024 | 0.0215 |
| VASP | r2scan+rvv10 (spin, 4f in the core) | 500 | Sm8Po12 | 38.724 | 4 | −969.09400 |  | 0.3369 |
| VASP | r2scan+rvv10 (4f in the core) | 600 | Sm8Po12 | 38.600 | 4 | −969.30859 | −0.012 | 0.0141 |
| VASP | r2scan+rvv10 (4f in the core) | 600 | Sm8Po12 | 38.600 | 18 | −969.31090 | −0.016 | 0.0277 |
| VASP | r2scan+rvv10 (4f in the core) | 600 | Sm8Po12 | 38.600 | 11 | −969.31038 | −0.016 | 0.0274 |
| VASP | r2scan+rvv10 (spin) | 500 | Al10O16 | 9.125 | 8 | −240.58110 |  | 0.3450 |
| VASP | r2scan+rvv10 (spin) | 600 | Al10O16 | 9.067 | 8 | −240.60409 | 0.070 | 0.0062 |
| VASP | r2scan+rvv10 | 500 | Al10O16 | 9.067 | 10 | −240.20854 |  | 0.4591 |
| VASP | r2scan+rvv10 (spin) | 500 | Al10O16 | 9.067 | 10 | −240.61187 |  | 0.0062 |
| VASP | r2scan+rvv10 (spin) | 500 | Al10O16 | 9.067 | 10 | −240.59540 |  | 0.0713 |
| VASP | r2scan+rvv10 (spin) | 500 | Al10O16 | 9.067 | 18 | −240.59589 |  | 0.0715 |
| VASP | r2scan+rvv10 (spin) | 600 | Al10O16 | 9.067 | 24 | −240.60616 | 0.078 | 0.0064 |
| VASP | r2scan+rvv10 (spin) | 500 | Al4O6 | 8.514 | 13 | −95.09788 |  | 0.0292 |
| VASP | r2scan+rvv10 | 600 | Al4O6 | 8.441 | 10 | −95.10422 | 0.030 | 0.0027 |
| VASP | r2scan+rvv10 | 600 | Al4O6 | 8.441 | 32 | −95.10554 | 0.064 | 0.0028 |
| VASP | r2scan+rvv10 (spin) | 500 | Al4O6 | 9.364 | 20 | −94.79500 |  | 0.0631 |
| VASP | r2scan+rvv10 | 600 | Al4O6 | 9.300 | 13 | −94.79479 | 0.026 | 0.0050 |
| VASP | r2scan+rvv10 | 600 | Al4O6 | 9.300 | 69 | −94.79678 | 0.013 | 0.0050 |
| VASP | r2scan+rvv10 (spin) | 500 | Al16O24 | 8.998 | 8 | −379.15759 |  | 0.0680 |
| VASP | r2scan+rvv10 | 600 | Al16O24 | 8.921 | 6 | −379.18509 | −0.020 | 0.0148 |
| VASP | r2scan+rvv10 | 600 | Al16O24 | 8.921 | 18 | −379.18873 | 0.034 | 0.0150 |
| VASP | r2scan+rvv10 (spin) | 500 | Al1P1 | 20.524 | 10 | −16.97331 |  | 0.0000 |
| VASP | r2scan+rvv10 | 600 | Al1P1 | 20.480 | 8 | −16.91002 | 0.009 | 0.0000 |
| VASP | r2scan+rvv10 | 600 | Al1P1 | 20.480 | 29 | −16.99750 | −0.356 | 0.0000 |
| VASP | r2scan+rvv10 (spin) | 500 | Ca2Al24O38 | 9.142 | 4 | −618.85653 |  | 0.0684 |
| VASP | r2scan+rvv10 | 600 | Ca2Al24O38 | 9.069 | 3 | −618.86614 | 0.012 | 0.0061 |
| VASP | r2scan+rvv10 | 600 | Ca2Al24O38 | 9.069 | 12 | −618.87483 | −0.015 | 0.0063 |
| VASP | r2scan+rvv10 (spin, 4f in the core) | 500 | Sm2Po1O2 | 20.857 | 12 | −145.08914 |  | 0.4577 |
| VASP | r2scan+rvv10 (4f in the core) | 600 | Sm2Po1O2 | 20.883 | 8 | −145.07409 | −0.044 | 0.0162 |
| VASP | r2scan+rvv10 (4f in the core) | 600 | Sm2Po1O2 | 20.883 | 30 | −145.13359 | −0.153 | 0.0220 |
| VASP | r2scan+rvv10 (spin, 4f in the core) | 500 | Sm8Po8O4 | 28.861 | 6 | −773.17651 |  | 0.6868 |
| VASP | r2scan+rvv10 (4f in the core) | 600 | Sm8Po8O4 | 28.809 | 6 | −773.38087 | 0.065 | 0.0300 |
| VASP | r2scan+rvv10 (4f in the core) | 600 | Sm8Po8O4 | 28.809 | 19 | −773.41789 | 0.044 | 0.0398 |
| VASP | r2scan+rvv10 (4f in the core) | 600 | Sm8Po8O4 | 28.809 | 14 | −773.42040 | 0.038 | 0.0403 |
